# The valence of Yb and uranium: YbUCr2Se6, polymorph F2

The nominal charges in YbUCr2Se6 are Yb +3, U +3, Cr +3 and Se -2.

One electron can sit either in Yb's 4f shell, which fills it (Yb²⁺/U⁴⁺), or in uranium's 5f shell (Yb³⁺/U³⁺). A Hubbard term favours whole numbers of electrons, so either can be a local minimum, and a run tends to stay in the one where it began. Each is therefore prepared on purpose, by changing the terms in steps and going on from the last orbitals. The cell and atoms are then relaxed, since an ion's size follows its charge. HSE06 starts from the orbitals before and after that relaxation.

The structure is state F2-2, as r²SCAN+rVV10 relaxed it with no Hubbard term, with a volume of 214.2 Å³. The atoms are moved at random by about 0.01 Å along each axis, in one way for A and D and another for B and C, and no symmetry is used, so that the f orbitals are free to turn. Each Cr starts with 3.4 μB. A path's earlier steps have a wider smearing and a looser tolerance than its last. The inputs shown are excerpts. A relaxation's second point may be a probe of the volume, from which a constant error of the stress is fitted and taken off. In VASP's tables ions 1 and 2 are Cr, 9 is Yb and 10 is uranium. These are the lattice vectors in Å and the fractional coordinates:

```
   0.0000    3.8371    0.0000
   0.0000   -1.9185   -5.9997
  -9.3057    0.0000    0.0000
1 Cr 0.9996 0.9992 0.2475
2 Cr 0.9996 0.9992 0.7525
3 Se 0.0787 0.1574 0.0000
4 Se 0.9251 0.8501 0.5000
5 Se 0.6390 0.2780 0.6989
6 Se 0.3628 0.7257 0.7978
7 Se 0.6390 0.2780 0.3011
8 Se 0.3628 0.7257 0.2022
9 Yb 0.7529 0.5059 0.0000
10 U 0.2468 0.4936 0.5000
```

Four ways to the adopted Hubbard terms, in state F2-2 of polymorph F2, whose cell holds one formula unit (VASP). A star marks a run with the cell's moment held at 10 μB
| Start | First moments on Yb and uranium (μB) | Successive terms on (Cr, Yb, uranium), in eV | Relaxed volume (Å³) |
| --- | --- | --- | --- |
| A | 0 and 2 | (3, 9.2, 4.1) | 223.0 |
| B | 0 and 2 | (3, 9.2, 0) → (3, 9.2, 1) → (3, 9.2, 2) → (3, 9.2, 4.1) | 220.7 |
| C | 0.5 and 2.9 | (4, 4, 4) → (6, 6, 6) → (8, 8, 8) → (3, 9.2, 4.1) | 220.6 |
| D | 1 and 3 | (3, 3, 2)* → (3, 6, 4.1)* → (3, 9.2, 4.1)* → (3, 9.2, 4.1) | 219.6 |

## Start A

With 3 eV on Cr, 9.2 on Yb and 4.1 on uranium, the gap is 0.094 eV:

```
ENCUT = 600
LASPH = True
LMAXMIX = 6
EDIFF = 9.999999999999999e-06
ISMEAR = 0
SIGMA = 0.03
ISPIN = 2
LDAU = True
LDAUTYPE = 2
LDAUL = 2 -1 3 3
LDAUU = 3.0 0.0 9.2 4.1
LDAUJ = 0 0 0 0
METAGGA = R2SCAN
LUSE_VDW = True
ISTART = 0
ICHARG = 2

DAV:  58    -0.239205509506E+03   -0.24868E-04   -0.94392E-05  6360   0.785E-02    0.124E-02
DAV:  59    -0.239205514214E+03   -0.47086E-05   -0.25140E-05  4800   0.317E-02
   1 F= -.23920551E+03 E0= -.23920547E+03  d E =-.904733E-04  mag=     8.0000

 magnetization (x)
# of ion       s       p       d       f       tot
    1        0.018   0.022   2.928   0.000   2.967
    2        0.018   0.022   2.906  -0.000   2.946
    9        0.002   0.001  -0.001  -0.016  -0.015
   10        0.026  -0.019   0.079   2.027   2.114
```

HSE06 from those orbitals, with a gap of 0.233 eV:

```
ENCUT = 600
LASPH = True
LMAXMIX = 6
EDIFF = 3.9999999999999996e-05
ISMEAR = 0
SIGMA = 0.03
ISPIN = 2
GGA = PE
LHFCALC = True
HFSCREEN = 0.20787
PRECFOCK = Fast
ISTART = 1
ICHARG = 0

DAV:  12    -0.854153605186E+02   -0.83194E-04   -0.12103E-03  6430   0.387E-01    0.362E+00
DAV:  13    -0.854153903201E+02   -0.29802E-04   -0.23180E-04  5340   0.189E-01
   1 F= -.85415390E+02 E0= -.85415390E+02  d E =-.298257E-09  mag=     8.0000

 magnetization (x)
# of ion       s       p       d       f       tot
    1        0.015   0.020   2.904  -0.000   2.939
    2        0.015   0.020   2.881  -0.000   2.916
    9        0.002   0.001   0.000  -0.054  -0.051
   10        0.016  -0.005   0.068   2.022   2.101
```

The relaxation in r²SCAN+rVV10+U:

| Point | Valence | Yb f (μB) | Uranium f (μB) | Gap (eV) | Energy (eV per cell) | Volume (Å³) | Largest force (eV/Å) |
| --- | --- | --- | --- | --- | --- | --- | --- |
| 1 | Yb²⁺/U⁴⁺ | -0.016 | 2.026 | 0.089 | -239.205 | 214.2 | 0.514 |
| 2 | Yb²⁺/U⁴⁺ | -0.016 | 2.031 | 0.102 | -239.250 | 218.5 | 0.516 |
| 3 | Yb²⁺/U⁴⁺ | -0.012 | 2.027 | 0.209 | -239.141 | 233.9 | 0.505 |
| 4 | Yb²⁺/U⁴⁺ | -0.014 | 2.021 | 0.182 | -239.312 | 223.4 | 0.215 |
| 5 | Yb²⁺/U⁴⁺ | -0.013 | 2.024 | 0.143 | -239.314 | 224.3 | 0.124 |
| 6 | Yb²⁺/U⁴⁺ | -0.013 | 2.024 | 0.135 | -239.320 | 221.5 | 0.121 |
| 7 | Yb²⁺/U⁴⁺ | -0.013 | 2.022 | 0.167 | -239.320 | 222.6 | 0.139 |
| 8 | Yb²⁺/U⁴⁺ | -0.013 | 2.022 | 0.153 | -239.321 | 223.0 | 0.081 |
| 9 | Yb²⁺/U⁴⁺ | -0.013 | 2.023 | 0.154 | -239.320 | 223.4 | 0.019 |
| 10 | Yb²⁺/U⁴⁺ | -0.013 | 2.023 | 0.151 | -239.321 | 223.0 | 0.037 |
| 11 | Yb²⁺/U⁴⁺ | -0.013 | 2.022 | 0.151 | -239.321 | 223.0 | 0.017 |

Its last point has lattice lengths of 3.885, 6.376 and 9.444 Å:

```
DAV:  16    -0.239320876136E+03    0.84768E-04   -0.28848E-04  5745   0.455E-01    0.615E-01
DAV:  17    -0.239320872738E+03    0.33977E-05   -0.70561E-05  5490   0.160E-01
   1 F= -.23932087E+03 E0= -.23932087E+03  d E =-.184243E-05  mag=     8.0000

 magnetization (x)
# of ion       s       p       d       f       tot
    1        0.018   0.021   2.958  -0.000   2.997
    2        0.018   0.021   2.958  -0.000   2.997
    9        0.001   0.000  -0.001  -0.013  -0.013
   10        0.026  -0.019   0.076   2.022   2.106
```

HSE06 there, with a gap of 0.300 eV:

```
DAV:  12    -0.854769687508E+02    0.42325E-04   -0.29389E-04  5150   0.198E-01    0.194E+00
DAV:  13    -0.854769657060E+02    0.30447E-05   -0.21046E-04  4410   0.155E-01
   1 F= -.85476966E+02 E0= -.85476966E+02  d E =-.545853E-11  mag=     8.0000

 magnetization (x)
# of ion       s       p       d       f       tot
    1        0.015   0.019   2.934  -0.000   2.968
    2        0.015   0.019   2.934  -0.000   2.968
    9        0.002   0.000  -0.000  -0.050  -0.048
   10        0.016  -0.005   0.064   2.017   2.092
```

## Start B

With 3 eV on Cr, 9.2 on Yb and 0 on uranium, the gap is 0.000 eV:

```
DAV:  23    -0.240505029162E+03   -0.36473E-02   -0.38101E-02  6885   0.487E+00    0.181E+00
DAV:  24    -0.240505108389E+03   -0.79227E-04   -0.89002E-03  5925   0.473E-01
   1 F= -.24050511E+03 E0= -.24049980E+03  d E =-.106122E-01  mag=     7.9371

 magnetization (x)
# of ion       s       p       d       f       tot
    1        0.018   0.022   2.945  -0.000   2.985
    2        0.018   0.022   2.942  -0.000   2.982
    9        0.002  -0.000  -0.002  -0.016  -0.017
   10        0.019  -0.018   0.066   2.090   2.158
```

With 3 eV on Cr, 9.2 on Yb and 1 on uranium, the gap is 0.072 eV:

```
DAV:   5    -0.240108566277E+03   -0.43354E-04   -0.17120E-03  5940   0.844E-01    0.353E-01
DAV:   6    -0.240108637374E+03   -0.71096E-04   -0.25094E-04  4380   0.210E-01
   1 F= -.24010864E+03 E0= -.24010643E+03  d E =-.442467E-02  mag=     8.0000

 magnetization (x)
# of ion       s       p       d       f       tot
    1        0.018   0.022   2.936  -0.000   2.976
    2        0.018   0.022   2.933  -0.000   2.973
    9        0.002   0.001  -0.002  -0.022  -0.020
   10        0.022  -0.018   0.074   2.064   2.142
```

With 3 eV on Cr, 9.2 on Yb and 2 on uranium, the gap is 0.132 eV:

```
DAV:   5    -0.239771454142E+03   -0.16972E-03   -0.47053E-03  6825   0.113E+00    0.363E-01
DAV:   6    -0.239771488823E+03   -0.34682E-04   -0.34829E-04  4425   0.272E-01
   1 F= -.23977149E+03 E0= -.23977012E+03  d E =-.274223E-02  mag=     8.0000

 magnetization (x)
# of ion       s       p       d       f       tot
    1        0.018   0.022   2.935  -0.000   2.975
    2        0.018   0.022   2.931  -0.000   2.972
    9        0.002   0.002  -0.001  -0.020  -0.017
   10        0.023  -0.018   0.077   2.045   2.127
```

With 3 eV on Cr, 9.2 on Yb and 4.1 on uranium, the gap is 0.070 eV:

```
ENCUT = 600
LASPH = True
LMAXMIX = 6
EDIFF = 9.999999999999999e-06
ISMEAR = 0
SIGMA = 0.03
ISPIN = 2
LDAU = True
LDAUTYPE = 2
LDAUL = 2 -1 3 3
LDAUU = 3.0 0.0 9.2 4.1
LDAUJ = 0 0 0 0
METAGGA = R2SCAN
LUSE_VDW = True
ISTART = 1
ICHARG = 1

DAV:  11    -0.239203162740E+03   -0.86361E-04   -0.76901E-04  5685   0.832E-02    0.348E-01
DAV:  12    -0.239203170494E+03   -0.77542E-05   -0.68697E-05  5775   0.616E-02
   1 F= -.23920317E+03 E0= -.23920304E+03  d E =-.267643E-03  mag=     8.0000

 magnetization (x)
# of ion       s       p       d       f       tot
    1        0.018   0.022   2.927   0.000   2.967
    2        0.018   0.022   2.923   0.000   2.963
    9        0.002   0.001  -0.001  -0.017  -0.016
   10        0.026  -0.018   0.079   2.023   2.110
```

HSE06 from those orbitals, with a gap of 0.209 eV:

```
DAV:  12    -0.854294760652E+02   -0.96796E-04   -0.14968E-03  6650   0.452E-01    0.367E+00
DAV:  13    -0.854295050023E+02   -0.28937E-04   -0.22464E-04  4910   0.194E-01
   1 F= -.85429505E+02 E0= -.85429505E+02  d E =-.595464E-08  mag=     8.0000

 magnetization (x)
# of ion       s       p       d       f       tot
    1        0.015   0.020   2.902  -0.000   2.937
    2        0.015   0.020   2.899  -0.000   2.934
    9        0.002   0.001  -0.000  -0.056  -0.054
   10        0.016  -0.005   0.068   2.017   2.096
```

The relaxation in r²SCAN+rVV10+U:

| Point | Valence | Yb f (μB) | Uranium f (μB) | Gap (eV) | Energy (eV per cell) | Volume (Å³) | Largest force (eV/Å) |
| --- | --- | --- | --- | --- | --- | --- | --- |
| 1 | Yb²⁺/U⁴⁺ | -0.016 | 2.023 | 0.074 | -239.203 | 214.2 | 0.573 |
| 2 | Yb²⁺/U⁴⁺ | -0.017 | 2.028 | 0.092 | -239.254 | 218.5 | 0.579 |
| 3 | Yb²⁺/U⁴⁺ | -0.011 | 2.026 | 0.240 | -239.152 | 233.0 | 0.637 |
| 4 | Yb²⁺/U⁴⁺ | -0.013 | 2.020 | 0.198 | -239.308 | 221.7 | 0.279 |
| 5 | Yb²⁺/U⁴⁺ | -0.013 | 2.023 | 0.134 | -239.316 | 223.0 | 0.229 |
| 6 | Yb²⁺/U⁴⁺ | -0.013 | 2.022 | 0.146 | -239.320 | 220.5 | 0.050 |
| 7 | Yb²⁺/U⁴⁺ | -0.013 | 2.022 | 0.153 | -239.322 | 221.3 | 0.058 |
| 8 | Yb²⁺/U⁴⁺ | -0.013 | 2.021 | 0.150 | -239.322 | 221.3 | 0.031 |
| 9 | Yb²⁺/U⁴⁺ | -0.011 | 2.019 | 0.141 | -239.263 | 219.6 | 0.715 |
| 10 | Yb²⁺/U⁴⁺ | -0.013 | 2.021 | 0.149 | -239.321 | 221.0 | 0.056 |
| 11 | Yb²⁺/U⁴⁺ | -0.013 | 2.021 | 0.151 | -239.322 | 220.9 | 0.034 |
| 12 | Yb²⁺/U⁴⁺ | -0.013 | 2.021 | 0.148 | -239.322 | 220.9 | 0.034 |
| 13 | Yb²⁺/U⁴⁺ | -0.019 | 2.021 | 0.081 | -238.904 | 216.9 | 1.786 |
| 14 | Yb²⁺/U⁴⁺ | -0.013 | 2.021 | 0.155 | -239.321 | 220.7 | 0.065 |
| 15 | Yb²⁺/U⁴⁺ | -0.013 | 2.020 | 0.151 | -239.321 | 220.8 | 0.045 |
| 16 | Yb²⁺/U⁴⁺ | -0.013 | 2.020 | 0.155 | -239.321 | 220.8 | 0.037 |
| 17 | Yb²⁺/U⁴⁺ | -0.013 | 2.021 | 0.157 | -239.321 | 220.7 | 0.021 |
| 18 | Yb²⁺/U⁴⁺ | -0.013 | 2.021 | 0.155 | -239.321 | 220.7 | 0.004 |
| 19 | Yb²⁺/U⁴⁺ | -0.013 | 2.021 | 0.153 | -239.321 | 220.7 | 0.006 |

Its last point has lattice lengths of 3.875, 6.347 and 9.416 Å:

```
DAV:  18    -0.239321305206E+03    0.24033E-04   -0.21370E-04  6210   0.341E-01    0.868E-01
DAV:  19    -0.239321311493E+03   -0.62870E-05   -0.50817E-05  4740   0.357E-02
   1 F= -.23932131E+03 E0= -.23932131E+03  d E =-.155506E-05  mag=     8.0000

 magnetization (x)
# of ion       s       p       d       f       tot
    1        0.018   0.021   2.948  -0.000   2.987
    2        0.018   0.021   2.948  -0.000   2.987
    9        0.002   0.000  -0.001  -0.013  -0.012
   10        0.026  -0.019   0.076   2.021   2.105
```

HSE06 there, with a gap of 0.303 eV:

```
DAV:  11    -0.854975606698E+02    0.10143E-03   -0.54492E-04  6270   0.295E-01    0.232E+00
DAV:  12    -0.854975216851E+02    0.38985E-04   -0.30522E-04  5300   0.189E-01
   1 F= -.85497522E+02 E0= -.85497522E+02  d E =-.664370E-13  mag=     8.0000

 magnetization (x)
# of ion       s       p       d       f       tot
    1        0.015   0.019   2.923  -0.000   2.957
    2        0.015   0.019   2.923  -0.000   2.957
    9        0.002   0.000  -0.000  -0.049  -0.047
   10        0.016  -0.005   0.065   2.015   2.090
```

## Start C

With 4 eV on Cr, 4 on Yb and 4 on uranium, the gap is 0.000 eV:

```
DAV:   4    -0.239200802636E+03   -0.10328E-03   -0.22925E-04  2820   0.585E-01    0.289E-01
DAV:   5    -0.239200898299E+03   -0.95663E-04   -0.28829E-04  2820   0.754E-01
   1 F= -.23920090E+03 E0= -.23918503E+03  d E =-.317408E-01  mag=     9.5018

 magnetization (x)
# of ion       s       p       d       f       tot
    1        0.019   0.023   2.982  -0.000   3.023
    2        0.019   0.023   2.978  -0.000   3.020
    9       -0.004  -0.042   0.005   0.666   0.625
   10        0.018  -0.019   0.095   2.782   2.876
```

With 6 eV on Cr, 6 on Yb and 6 on uranium, the gap is 0.162 eV:

```
DAV:  13    -0.236685048555E+03   -0.82829E-03   -0.10122E-02  6225   0.118E+00    0.173E+00
DAV:  14    -0.236685442478E+03   -0.39392E-03   -0.30743E-03  4110   0.256E-01
   1 F= -.23668544E+03 E0= -.23668160E+03  d E =-.769166E-02  mag=     9.9640

 magnetization (x)
# of ion       s       p       d       f       tot
    1        0.019   0.024   3.009   0.000   3.051
    2        0.018   0.024   3.006   0.000   3.048
    9       -0.005  -0.054   0.007   0.938   0.887
   10        0.017  -0.018   0.086   2.909   2.993
```

With 8 eV on Cr, 8 on Yb and 8 on uranium, the gap is 0.715 eV:

```
DAV:   8    -0.234598129818E+03   -0.16268E-03   -0.13296E-03  6675   0.227E-01    0.231E-01
DAV:   9    -0.234598144438E+03   -0.14619E-04   -0.92768E-05  3555   0.774E-02
   1 F= -.23459814E+03 E0= -.23459814E+03  d E =-.101255E-07  mag=    10.0000

 magnetization (x)
# of ion       s       p       d       f       tot
    1        0.019   0.024   3.021   0.000   3.064
    2        0.019   0.024   3.018   0.000   3.061
    9       -0.006  -0.055   0.006   0.988   0.934
   10        0.016  -0.017   0.081   2.987   3.067
```

With 3 eV on Cr, 9.2 on Yb and 4.1 on uranium, the gap is 0.465 eV:

```
ENCUT = 600
LASPH = True
LMAXMIX = 6
EDIFF = 9.999999999999999e-06
ISMEAR = 0
SIGMA = 0.03
ISPIN = 2
LDAU = True
LDAUTYPE = 2
LDAUL = 2 -1 3 3
LDAUU = 3.0 0.0 9.2 4.1
LDAUJ = 0 0 0 0
METAGGA = R2SCAN
LUSE_VDW = True
ISTART = 1
ICHARG = 1

DAV:  18    -0.239876517680E+03   -0.11742E-04   -0.14566E-05  3360   0.340E-02    0.139E-02
DAV:  19    -0.239876522948E+03   -0.52679E-05   -0.40194E-06  2820   0.274E-02
   1 F= -.23987652E+03 E0= -.23987652E+03  d E =-.311770E-13  mag=    10.0000

 magnetization (x)
# of ion       s       p       d       f       tot
    1        0.018   0.023   2.950   0.000   2.992
    2        0.018   0.023   2.948   0.000   2.990
    9       -0.004  -0.054   0.013   0.992   0.947
   10        0.018  -0.019   0.095   2.809   2.904
```

HSE06 from those orbitals, with a gap of 0.271 eV:

```
DAV:  19    -0.853787487856E+02   -0.52360E-04   -0.81860E-05  3940   0.115E-01    0.525E-01
DAV:  20    -0.853787746987E+02   -0.25913E-04   -0.96981E-05  3970   0.105E-01
   1 F= -.85378775E+02 E0= -.85378775E+02  d E =-.147336E-11  mag=     8.0000

 magnetization (x)
# of ion       s       p       d       f       tot
    1        0.015   0.020   2.905  -0.000   2.940
    2        0.015   0.020   2.902  -0.000   2.937
    9        0.002   0.001   0.000  -0.057  -0.054
   10        0.017  -0.006   0.079   2.000   2.091
```

The relaxation in r²SCAN+rVV10+U:

| Point | Valence | Yb f (μB) | Uranium f (μB) | Gap (eV) | Energy (eV per cell) | Volume (Å³) | Largest force (eV/Å) |
| --- | --- | --- | --- | --- | --- | --- | --- |
| 1 | Yb³⁺/U³⁺ | 0.992 | 2.810 | 0.467 | -239.877 | 214.2 | 0.905 |
| 2 | Yb³⁺/U³⁺ | 0.992 | 2.818 | 0.477 | -239.932 | 218.5 | 0.802 |
| 3 | Yb³⁺/U³⁺ | 0.992 | 2.858 | 0.463 | -239.996 | 219.2 | 0.884 |
| 4 | Yb³⁺/U³⁺ | 0.992 | 2.856 | 0.483 | -240.110 | 220.7 | 0.205 |
| 5 | Yb³⁺/U³⁺ | 0.992 | 2.853 | 0.480 | -240.111 | 220.4 | 0.173 |
| 6 | Yb³⁺/U³⁺ | 0.992 | 2.853 | 0.493 | -240.113 | 220.7 | 0.095 |
| 7 | Yb³⁺/U³⁺ | 0.992 | 2.854 | 0.487 | -240.114 | 220.5 | 0.071 |
| 8 | Yb³⁺/U³⁺ | 0.992 | 2.855 | 0.487 | -240.114 | 221.0 | 0.045 |
| 9 | Yb³⁺/U³⁺ | 0.992 | 2.854 | 0.489 | -240.114 | 220.7 | 0.032 |
| 10 | Yb³⁺/U³⁺ | 0.992 | 2.854 | 0.489 | -240.114 | 220.6 | 0.008 |

Its last point has lattice lengths of 3.870, 6.359 and 9.404 Å:

```
DAV:  17    -0.240114079604E+03    0.26614E-04   -0.19677E-04  5925   0.139E-01    0.163E-01
DAV:  18    -0.240114082784E+03   -0.31804E-05   -0.24171E-05  4455   0.282E-02
   1 F= -.24011408E+03 E0= -.24011408E+03  d E =-.208881E-19  mag=    10.0000

 magnetization (x)
# of ion       s       p       d       f       tot
    1        0.018   0.022   2.965   0.000   3.005
    2        0.018   0.022   2.964   0.000   3.005
    9       -0.005  -0.054   0.010   0.992   0.942
   10        0.017  -0.018   0.090   2.854   2.943
```

HSE06 there, with a gap of 0.260 eV:

```
DAV:   8    -0.853196561122E+02    0.85426E-04   -0.33544E-04  5900   0.178E-01    0.301E+00
DAV:   9    -0.853196756670E+02   -0.19555E-04   -0.25979E-04  4520   0.145E-01
   1 F= -.85319676E+02 E0= -.85319676E+02  d E =-.758781E-11  mag=    10.0000

 magnetization (x)
# of ion       s       p       d       f       tot
    1        0.015   0.021   2.966   0.000   3.002
    2        0.015   0.021   2.966   0.000   3.001
    9        0.001  -0.016   0.010   0.954   0.949
   10        0.015  -0.004   0.105   2.651   2.767
```

## Start D

With 3 eV on Cr, 3 on Yb and 2 on uranium, and the cell's moment held at 10 μB, the gap is 0.000 eV:

```
DAV:   4    -0.240776607523E+03   -0.38000E-03   -0.49813E-04  2910   0.527E-01    0.650E-01
DAV:   5    -0.240777146749E+03   -0.53923E-03   -0.78119E-04  3045   0.153E+00
   1 F= -.24077715E+03 E0= -.24076620E+03  d E =-.219021E-01  mag=    10.0000

 magnetization (x)
# of ion       s       p       d       f       tot
    1        0.018   0.024   2.982   0.000   3.025
    2        0.018   0.024   2.959   0.000   3.002
    9       -0.004  -0.040   0.008   0.682   0.646
   10        0.019  -0.017   0.106   2.671   2.779
```

With 3 eV on Cr, 6 on Yb and 4.1 on uranium, and the cell's moment held at 10 μB, the gap is 0.018 eV:

```
DAV:  12    -0.240023453146E+03   -0.23228E-02   -0.23188E-02  6360   0.593E-01    0.274E+00
DAV:  13    -0.240022947625E+03    0.50552E-03   -0.27013E-03  4485   0.619E-01
   1 F= -.24002295E+03 E0= -.24002022E+03  d E =-.546008E-02  mag=    10.0000

 magnetization (x)
# of ion       s       p       d       f       tot
    1        0.018   0.023   2.950   0.000   2.992
    2        0.018   0.023   2.931   0.000   2.973
    9       -0.004  -0.052   0.013   0.943   0.900
   10        0.017  -0.018   0.094   2.814   2.908
```

With 3 eV on Cr, 9.2 on Yb and 4.1 on uranium, and the cell's moment held at 10 μB, the gap is 0.436 eV:

```
DAV:  11    -0.239899998327E+03    0.22216E-03   -0.80494E-04  5685   0.249E-01    0.253E-01
DAV:  12    -0.239900039645E+03   -0.41318E-04   -0.38872E-04  5130   0.198E-01
   1 F= -.23990004E+03 E0= -.23990002E+03  d E =-.322490E-04  mag=    10.0000

 magnetization (x)
# of ion       s       p       d       f       tot
    1        0.018   0.023   2.951   0.000   2.993
    2        0.018   0.023   2.932   0.000   2.974
    9       -0.004  -0.053   0.014   0.992   0.949
   10        0.017  -0.019   0.095   2.815   2.908
```

With 3 eV on Cr, 9.2 on Yb and 4.1 on uranium, the gap is 0.443 eV:

```
ENCUT = 600
LASPH = True
LMAXMIX = 6
EDIFF = 9.999999999999999e-06
ISMEAR = 0
SIGMA = 0.03
ISPIN = 2
LDAU = True
LDAUTYPE = 2
LDAUL = 2 -1 3 3
LDAUU = 3.0 0.0 9.2 4.1
LDAUJ = 0 0 0 0
METAGGA = R2SCAN
LUSE_VDW = True
ISTART = 1
ICHARG = 1

DAV:  16    -0.239900659872E+03    0.57559E-04   -0.57817E-05  5790   0.692E-02    0.111E+00
DAV:  17    -0.239900657976E+03    0.18953E-05   -0.74644E-06  3060   0.199E-02
   1 F= -.23990066E+03 E0= -.23990066E+03  d E =-.234437E-19  mag=     9.9987

 magnetization (x)
# of ion       s       p       d       f       tot
    1        0.018   0.023   2.952   0.000   2.994
    2        0.018   0.023   2.934   0.000   2.975
    9       -0.004  -0.054   0.014   0.992   0.948
   10        0.018  -0.019   0.095   2.818   2.912
```

HSE06 from those orbitals, with a gap of 0.298 eV:

```
DAV:  20    -0.853604634840E+02   -0.40304E-04   -0.13379E-04  4240   0.120E-01    0.401E-01
DAV:  21    -0.853604858038E+02   -0.22320E-04   -0.10598E-04  4080   0.103E-01
   1 F= -.85360486E+02 E0= -.85360486E+02  d E =-.509750E-12  mag=     8.0000

 magnetization (x)
# of ion       s       p       d       f       tot
    1        0.015   0.020   2.907  -0.000   2.942
    2        0.015   0.020   2.884  -0.000   2.919
    9        0.002   0.001   0.000  -0.054  -0.051
   10        0.017  -0.005   0.079   2.005   2.095
```

The relaxation in r²SCAN+rVV10+U:

| Point | Valence | Yb f (μB) | Uranium f (μB) | Gap (eV) | Energy (eV per cell) | Volume (Å³) | Largest force (eV/Å) |
| --- | --- | --- | --- | --- | --- | --- | --- |
| 1 | Yb³⁺/U³⁺ | 0.992 | 2.818 | 0.445 | -239.901 | 214.2 | 0.810 |
| 2 | Yb³⁺/U³⁺ | 0.992 | 2.826 | 0.455 | -239.951 | 218.5 | 0.809 |
| 3 | Yb³⁺/U³⁺ | 0.991 | 2.858 | 0.479 | -239.966 | 219.0 | 1.060 |
| 4 | Yb³⁺/U³⁺ | 0.992 | 2.852 | 0.480 | -240.111 | 219.7 | 0.103 |
| 5 | Yb³⁺/U³⁺ | 0.992 | 2.852 | 0.489 | -240.111 | 219.5 | 0.104 |
| 6 | Yb³⁺/U³⁺ | 0.992 | 2.852 | 0.492 | -240.113 | 219.6 | 0.029 |

Its last point has lattice lengths of 3.864, 6.346 and 9.394 Å:

```
DAV:  16    -0.240112799455E+03    0.89711E-05   -0.12961E-04  6315   0.111E-01    0.190E-01
DAV:  17    -0.240112800508E+03   -0.10534E-05   -0.13178E-05  3600   0.334E-02
   1 F= -.24011280E+03 E0= -.24011280E+03  d E =-.239844E-21  mag=    10.0000

 magnetization (x)
# of ion       s       p       d       f       tot
    1        0.018   0.023   2.960   0.000   3.001
    2        0.018   0.023   2.960   0.000   3.000
    9       -0.005  -0.054   0.010   0.992   0.943
   10        0.017  -0.018   0.091   2.852   2.942
```

HSE06 there, with a gap of 0.273 eV:

```
DAV:   8    -0.853284906635E+02    0.11558E-03   -0.31516E-04  5640   0.195E-01    0.298E+00
DAV:   9    -0.853284833058E+02    0.73578E-05   -0.28759E-04  4800   0.160E-01
   1 F= -.85328483E+02 E0= -.85328483E+02  d E =-.313429E-11  mag=    10.0000

 magnetization (x)
# of ion       s       p       d       f       tot
    1        0.015   0.021   2.962   0.000   2.997
    2        0.015   0.021   2.961   0.000   2.997
    9        0.001  -0.016   0.010   0.954   0.950
   10        0.015  -0.004   0.106   2.649   2.766
```

## Spin–orbit coupling

Start B's path was repeated from free atoms on its relaxed structure, and ended with a gap of 0.155 eV:

```
DAV:  14    -0.239321289810E+03   -0.27412E-04   -0.20738E-04  8130   0.529E-02    0.162E-01
DAV:  15    -0.239321291919E+03   -0.21090E-05   -0.56474E-06  4305   0.206E-02
   1 F= -.23932129E+03 E0= -.23932129E+03  d E =-.130143E-05  mag=     8.0000

 magnetization (x)
# of ion       s       p       d       f       tot
    1        0.018   0.021   2.947  -0.000   2.987
    2        0.018   0.021   2.947  -0.000   2.987
    9        0.001   0.000  -0.001  -0.013  -0.012
   10        0.026  -0.019   0.076   2.021   2.105
```

The coupling was then switched on, with the spins starting along z. The gap became 0.057 eV:

```
DAV:  69    -0.243101282023E+03   -0.21088E-04   -0.31002E-03  5715   0.243E-01    0.238E-02
DAV:  70    -0.243101162259E+03    0.11976E-03   -0.19090E-03  5910   0.206E-01
   1 F= -.24310116E+03 E0= -.24310095E+03  d E =-.425160E-03  mag=     0.0042     0.0057     7.9187

 magnetization (x)
# of ion       s       p       d       f       tot
    1        0.000   0.000   0.018  -0.000   0.018
    2       -0.000  -0.000  -0.018   0.000  -0.018
    9       -0.000  -0.000  -0.000  -0.000  -0.000
   10        0.000  -0.000   0.000   0.004   0.004
 magnetization (y)
# of ion       s       p       d       f       tot
    1       -0.000  -0.000  -0.002  -0.000  -0.002
    2        0.000  -0.000  -0.002   0.000  -0.002
    9        0.000   0.000  -0.000   0.000   0.000
   10        0.000  -0.000   0.000   0.010   0.010
 magnetization (z)
# of ion       s       p       d       f       tot
    1        0.018   0.021   2.953  -0.000   2.992
    2        0.018   0.021   2.953  -0.000   2.992
    9        0.002  -0.000  -0.001  -0.017  -0.017
   10        0.021  -0.006   0.086   1.932   2.033
```

Start D's path was repeated from free atoms on its relaxed structure, and ended with a gap of 0.340 eV:

```
DAV:  19    -0.240084269440E+03   -0.14720E-04   -0.13763E-04  8940   0.631E-02    0.349E-01
DAV:  20    -0.240084270955E+03   -0.15149E-05   -0.10279E-05  4830   0.155E-02
   1 F= -.24008427E+03 E0= -.24008427E+03  d E =-.155409E-16  mag=    10.0000

 magnetization (x)
# of ion       s       p       d       f       tot
    1        0.018   0.022   2.961   0.000   3.001
    2        0.018   0.022   2.961   0.000   3.002
    9       -0.005  -0.054   0.011   0.992   0.944
   10        0.017  -0.018   0.099   2.846   2.945
```

The coupling was then switched on, with the spins starting along z. Mixing didn't settle it in two tries, so direct minimisation finished it. The gap became 0.224 eV:

```
CGA:  15    -0.243996206620E+03   -0.33112E-03   -0.32728E-03  2400   0.119E-02   0.510E-03
CGA:  16    -0.243996389843E+03   -0.18322E-03   -0.18606E-03  2400   0.736E-03   0.280E-03
   1 F= -.24399639E+03 E0= -.24399639E+03  d E =-.105471E-08  mag=    -0.0630    -0.0007     9.8295

 magnetization (x)
# of ion       s       p       d       f       tot
    1        0.000   0.000   0.012  -0.000   0.012
    2       -0.000  -0.000  -0.007   0.000  -0.007
    9        0.001   0.001  -0.001  -0.065  -0.064
   10        0.000  -0.000  -0.000  -0.002  -0.002
 magnetization (y)
# of ion       s       p       d       f       tot
    1        0.000   0.000  -0.000   0.000  -0.000
    2        0.000   0.000   0.001   0.000   0.001
    9        0.000  -0.000  -0.000  -0.002  -0.002
   10       -0.000  -0.000  -0.000   0.000   0.000
 magnetization (z)
# of ion       s       p       d       f       tot
    1        0.018   0.022   2.962   0.000   3.002
    2        0.018   0.022   2.963   0.000   3.004
    9        0.001  -0.034   0.011   0.904   0.882
   10        0.017  -0.006   0.103   2.754   2.868
```

## The balance between the two

Where each ended, with spin moments and the gap on a 4×2×2 k-mesh. Energies are extrapolated to no smearing. Unrelaxed is the structure found with no Hubbard term, slightly displaced, and every relaxation is in r²SCAN+rVV10+U
| Method | Structure | Start | Valence | Yb f (μB) | Uranium f (μB) | Gap (eV) | Energy (eV per cell) |
| --- | --- | --- | --- | --- | --- | --- | --- |
| r²SCAN+rVV10+U | unrelaxed | A | Yb²⁺/U⁴⁺ | -0.016 | 2.027 | 0.094 | -239.205 |
| r²SCAN+rVV10+U | unrelaxed | B | Yb²⁺/U⁴⁺ | -0.017 | 2.023 | 0.070 | -239.203 |
| r²SCAN+rVV10+U | unrelaxed | C | Yb³⁺/U³⁺ | 0.992 | 2.809 | 0.465 | -239.877 |
| r²SCAN+rVV10+U | unrelaxed | D | Yb³⁺/U³⁺ | 0.992 | 2.818 | 0.443 | -239.901 |
| r²SCAN+rVV10+U | relaxed | A | Yb²⁺/U⁴⁺ | -0.013 | 2.022 | 0.151 | -239.321 |
| r²SCAN+rVV10+U | relaxed | B | Yb²⁺/U⁴⁺ | -0.013 | 2.021 | 0.153 | -239.321 |
| r²SCAN+rVV10+U | relaxed | C | Yb³⁺/U³⁺ | 0.992 | 2.854 | 0.489 | -240.114 |
| r²SCAN+rVV10+U | relaxed | D | Yb³⁺/U³⁺ | 0.992 | 2.852 | 0.492 | -240.113 |
| HSE06 | unrelaxed | A | Yb²⁺/U⁴⁺ | -0.054 | 2.022 | 0.233 | -85.415 |
| HSE06 | unrelaxed | B | Yb²⁺/U⁴⁺ | -0.056 | 2.017 | 0.209 | -85.430 |
| HSE06 | unrelaxed | C | Yb²⁺/U⁴⁺ | -0.057 | 2.000 | 0.271 | -85.379 |
| HSE06 | unrelaxed | D | Yb²⁺/U⁴⁺ | -0.054 | 2.005 | 0.298 | -85.360 |
| HSE06 | relaxed | A | Yb²⁺/U⁴⁺ | -0.050 | 2.017 | 0.300 | -85.477 |
| HSE06 | relaxed | B | Yb²⁺/U⁴⁺ | -0.049 | 2.015 | 0.303 | -85.498 |
| HSE06 | relaxed | C | Yb³⁺/U³⁺ | 0.954 | 2.651 | 0.260 | -85.320 |
| HSE06 | relaxed | D | Yb³⁺/U³⁺ | 0.954 | 2.649 | 0.273 | -85.328 |
| r²SCAN+rVV10+U, path repeated | relaxed | B | Yb²⁺/U⁴⁺ | -0.013 | 2.021 | 0.155 | -239.321 |
| r²SCAN+rVV10+U, path repeated | relaxed | D | Yb³⁺/U³⁺ | 0.992 | 2.846 | 0.340 | -240.084 |
| the same with spin–orbit coupling | relaxed | B | Yb²⁺/U⁴⁺ | 0.017 | 1.932 | 0.057 | -243.101 |
| the same with spin–orbit coupling | relaxed | D | Yb³⁺/U³⁺ | 0.906 | 2.754 | 0.224 | -243.996 |

Energy of the lowest Yb³⁺/U³⁺ run less that of the lowest Yb²⁺/U⁴⁺ run. The error is the widest scatter among runs of one valence: for HSE06 its four unrelaxed runs, and otherwise D's relaxed run and its repeat. It leaves out the k-mesh and the functional's own error
| Method | Structure | Difference (eV per formula unit) |
| --- | --- | --- |
| r²SCAN+rVV10+U | unrelaxed | -0.70 ± 0.03 |
| r²SCAN+rVV10+U | relaxed | -0.79 ± 0.03 |
| HSE06 | unrelaxed | none, as every start ended as Yb²⁺/U⁴⁺ |
| HSE06 | relaxed | +0.17 ± 0.07 |
| r²SCAN+rVV10+U, path repeated | relaxed | -0.76 ± 0.03 |
| the same with spin–orbit coupling | relaxed | -0.90 (one start each) |

## Wall times

```
VASP, start A, r²SCAN+rVV10+U, the path: 10 atoms, 4×2×2 k-mesh, 393 s with any restarts, on 60 CPU cores (Intel(R) Xeon(R) Processor)
VASP, start A, r²SCAN+rVV10+U, the relaxation's 11 points: 10 atoms, 4×2×2 k-mesh, 1504 s with any restarts, on 60 CPU cores (Intel(R) Xeon(R) Processor)
VASP, start A, HSE06, unrelaxed: 10 atoms, 4×2×2 k-mesh, 974 s with any restarts, on 60 CPU cores (Intel(R) Xeon(R) Processor)
VASP, start A, HSE06, relaxed: 10 atoms, 4×2×2 k-mesh, 937 s with any restarts, on 60 CPU cores (Intel(R) Xeon(R) Processor)
VASP, start B, r²SCAN+rVV10+U, the path: 10 atoms, 4×2×2 k-mesh, 220 s with any restarts, on 60 CPU cores (AMD EPYC)
VASP, start B, r²SCAN+rVV10+U, the relaxation's 19 points: 10 atoms, 4×2×2 k-mesh, 1061 s with any restarts, on 60 CPU cores (AMD EPYC)
VASP, start B, HSE06, unrelaxed: 10 atoms, 4×2×2 k-mesh, 525 s with any restarts, on 60 CPU cores (AMD EPYC)
VASP, start B, HSE06, relaxed: 10 atoms, 4×2×2 k-mesh, 471 s with any restarts, on 60 CPU cores (AMD EPYC)
VASP, start C, r²SCAN+rVV10+U, the path: 10 atoms, 4×2×2 k-mesh, 675 s with any restarts, on 60 CPU cores (AMD EPYC)
VASP, start C, r²SCAN+rVV10+U, the relaxation's 10 points: 10 atoms, 4×2×2 k-mesh, 454 s with any restarts, on 60 CPU cores (AMD EPYC)
VASP, start C, HSE06, unrelaxed: 10 atoms, 4×2×2 k-mesh, 755 s with any restarts, on 60 CPU cores (AMD EPYC)
VASP, start C, HSE06, relaxed: 10 atoms, 4×2×2 k-mesh, 399 s with any restarts, on 60 CPU cores (AMD EPYC)
VASP, start D, r²SCAN+rVV10+U, the path: 10 atoms, 4×2×2 k-mesh, 473 s with any restarts, on 60 CPU cores (AMD EPYC)
VASP, start D, r²SCAN+rVV10+U, the relaxation's 6 points: 10 atoms, 4×2×2 k-mesh, 328 s with any restarts, on 60 CPU cores (AMD EPYC)
VASP, start D, HSE06, unrelaxed: 10 atoms, 4×2×2 k-mesh, 863 s with any restarts, on 60 CPU cores (AMD EPYC)
VASP, start D, HSE06, relaxed: 10 atoms, 4×2×2 k-mesh, 389 s with any restarts, on 60 CPU cores (AMD EPYC)
VASP, start B, r²SCAN+rVV10+U, the path repeated: 10 atoms, 4×2×2 k-mesh, 270 s with any restarts, on 60 CPU cores (AMD EPYC)
VASP, start B, r²SCAN+rVV10+U with spin–orbit coupling: 10 atoms, 4×2×2 k-mesh, 428 s with any restarts, on 60 CPU cores (AMD EPYC)
VASP, start D, r²SCAN+rVV10+U, the path repeated: 10 atoms, 4×2×2 k-mesh, 626 s with any restarts, on 60 CPU cores (AMD EPYC)
VASP, start D, r²SCAN+rVV10+U with spin–orbit coupling: 10 atoms, 4×2×2 k-mesh, 479 s with any restarts, on 60 CPU cores (AMD EPYC)
VASP, start B, HSE06 with spin–orbit coupling, unsettled after 120 cycles: 10 atoms, 4×2×2 k-mesh, 13791 s with any restarts, on 60 CPU cores (AMD EPYC)
```

## Limits

The two functionals favour opposite valences, so these runs don't settle which the crystal has. Begun from free atoms at the adopted terms (start A), r²SCAN+rVV10+U ends as Yb²⁺/U⁴⁺, which is only metastable in it. Those terms were fixed on polymorph S135, and this balance depends on them, of which Yb's high one is in doubt. A valence is named from Yb's f moment, as 2+ under 0.1 μB and 3+ over 0.9. Only one ordering was run, with the spins of Cr, uranium and Yb³⁺ parallel. The f orbitals' fillings weren't searched beyond these starts. A and B relaxed to one energy at volumes that differ by more than the two valences' do, so no difference in volume is resolved. HSE06 has no dispersion term, and didn't relax the structures itself. Its runs on the relaxed ones stopped on the energy with the density not fully settled, so Yb³⁺/U³⁺ isn't proved to last in it. The runs with spin–orbit coupling began from collinear orbitals and ended on a loose tolerance, with the energy of Yb³⁺/U³⁺ still falling, and nothing shows that their orbital moments had grown fully, so their difference is rough. Their moments are the lengths of vectors. HSE06 with that coupling has no result. It hadn't settled for Yb²⁺/U⁴⁺ after 120 cycles, and both runs were then stopped.
